# A search for the first reaction for F1-1: Ba12Mg7Be2As6Cl24

Its self-consistent runs, the preliminary ones and those for corrections included. Energies and band edges depend on the cutoff and k-points, and different programs and functionals share no zero
| Program | Functional | Cutoff (eV) | Cell | Å³/atom | k-points | Energy (eV) | Pressure (GPa) | Largest force (eV/Å) |
| --- | --- | --- | --- | --- | --- | --- | --- | --- |
| VASP | r2scan+rvv10 (spin) | 500 | Mg24As16 | 23.670 | 3 | −356.75130 |  | 0.0248 |
| VASP | r2scan+rvv10 | 600 | Mg24As16 | 23.324 | 3 | −356.80963 | 0.010 | 0.0025 |
| VASP | r2scan+rvv10 | 600 | Mg24As16 | 23.324 | 4 | −356.83126 | 0.024 | 0.0031 |
| VASP | r2scan+rvv10 (spin) | 500 | Ba4Cl8 | 29.701 | 8 | −191.42531 |  | 0.0569 |
| VASP | r2scan+rvv10 | 600 | Ba4Cl8 | 28.907 | 6 | −191.47069 | 0.034 | 0.0091 |
| VASP | r2scan+rvv10 | 600 | Ba4Cl8 | 28.907 | 18 | −191.47476 | 0.089 | 0.0081 |
| VASP | r2scan+rvv10 (spin) | 500 | Mg1Be2As2 | 15.918 | 12 | −43.49693 |  | 0.1117 |
| VASP | r2scan+rvv10 | 600 | Mg1Be2As2 | 15.760 | 12 | −43.50403 | −0.032 | 0.0061 |
| VASP | r2scan+rvv10 | 600 | Mg1Be2As2 | 15.760 | 38 | −43.55583 | −0.034 | 0.0327 |
| VASP | r2scan+rvv10 (spin) | 500 | Al10O16 | 9.125 | 8 | −240.58110 |  | 0.3450 |
| VASP | r2scan+rvv10 (spin) | 600 | Al10O16 | 9.067 | 8 | −240.60409 | 0.069 | 0.0064 |
| VASP | r2scan+rvv10 | 500 | Al10O16 | 9.067 | 10 | −240.20848 |  | 0.4661 |
| VASP | r2scan+rvv10 (spin) | 500 | Al10O16 | 9.067 | 10 | −240.61186 |  | 0.0063 |
| VASP | r2scan+rvv10 (spin) | 500 | Al10O16 | 9.067 | 10 | −240.59540 |  | 0.0712 |
| VASP | r2scan+rvv10 (spin) | 500 | Al10O16 | 9.067 | 18 | −240.40146 |  | 0.2677 |
| VASP | r2scan+rvv10 (spin) | 600 | Al10O16 | 9.067 | 24 | −240.60616 | 0.078 | 0.0062 |
| VASP | r2scan+rvv10 (spin) | 500 | Al4O6 | 8.514 | 13 | −95.09788 |  | 0.0294 |
| VASP | r2scan+rvv10 | 600 | Al4O6 | 8.441 | 10 | −95.10422 | 0.030 | 0.0027 |
| VASP | r2scan+rvv10 | 600 | Al4O6 | 8.441 | 32 | −95.10554 | 0.064 | 0.0028 |
| VASP | r2scan+rvv10 (spin) | 500 | Al4O6 | 9.364 | 20 | −94.79500 |  | 0.0631 |
| VASP | r2scan+rvv10 | 600 | Al4O6 | 9.300 | 13 | −94.79479 | 0.026 | 0.0050 |
| VASP | r2scan+rvv10 | 600 | Al4O6 | 9.300 | 69 | −94.79678 | 0.013 | 0.0050 |
| VASP | r2scan+rvv10 (spin) | 500 | Al16O24 | 8.998 | 8 | −379.15759 |  | 0.0680 |
| VASP | r2scan+rvv10 | 600 | Al16O24 | 8.921 | 6 | −379.18509 | −0.020 | 0.0148 |
| VASP | r2scan+rvv10 | 600 | Al16O24 | 8.921 | 18 | −379.18873 | 0.034 | 0.0150 |
| VASP | r2scan+rvv10 (spin) | 500 | Al1As1 | 22.910 | 10 | −22.15763 |  | 0.0000 |
| VASP | r2scan+rvv10 | 600 | Al1As1 | 22.750 | 8 | −22.08535 | −0.027 | 0.0000 |
| VASP | r2scan+rvv10 | 600 | Al1As1 | 22.750 | 22 | −22.18988 | −0.251 | 0.0000 |
| VASP | r2scan+rvv10 (spin) | 500 | Be2O2 | 6.847 | 24 | −32.26271 |  | 0.0221 |
| VASP | r2scan+rvv10 | 600 | Be2O2 | 6.851 | 21 | −32.26701 | −0.002 | 0.0005 |
| VASP | r2scan+rvv10 | 600 | Be2O2 | 6.851 | 64 | −32.26726 | −0.002 | 0.0002 |
| VASP | r2scan+rvv10 (spin) | 500 | Mg6Be2Al16O32 | 9.127 | 4 | −509.87161 |  | 0.1805 |
| VASP | r2scan+rvv10 | 600 | Mg6Be2Al16O32 | 9.074 | 3 | −509.84450 | 0.009 | 0.0080 |
| VASP | r2scan+rvv10 | 600 | Mg6Be2Al16O32 | 9.074 | 12 | −509.84947 | −0.003 | 0.0082 |
| VASP | r2scan+rvv10 (spin) | 500 | Mg2Al4O8 | 9.405 | 8 | −127.36440 |  | 0.0184 |
| VASP | r2scan+rvv10 | 600 | Mg2Al4O8 | 9.365 | 4 | −127.35161 | 0.021 | 0.0004 |
| VASP | r2scan+rvv10 | 600 | Mg2Al4O8 | 9.365 | 16 | −127.35387 | 0.009 | 0.0000 |
